# The study of a defect for S7: PoGeO3

Its other runs
| Program | Run | Functional | Cutoff or basis | Atoms | k-mesh | Charge | Energy (eV) | Levels round the gap (eV) |
| --- | --- | --- | --- | --- | --- | --- | --- | --- |
| VASP | supercell | pbesol | 300 eV | 80 | one point |  | −484.41178 | 5.541 5.653 6.518 7.122 |
| VASP | supercell | pbesol | 300 eV | 80 | one point | -1 | −479.40009 | 5.623 6.001 6.556 7.099 |
| VASP | supercell | pbesol | 300 eV | 80 | one point | -1 | −479.14849 | 5.575 5.858 6.526 7.100 |
| VASP | supercell | pbesol | 300 eV | 80 | one point | +1 | −491.57306 | 5.483 5.579 6.212 6.603 |
| VASP | supercell | pbesol | 300 eV | 80 | one point | +1 | −491.57181 | 5.482 5.577 6.222 6.605 |
| VASP | supercell | pbesol | 300 eV | 80 | one point | +1 | −487.91210 | 5.644 6.200 6.646 7.078 |
| VASP | supercell | pbesol | 300 eV | 80 | one point |  | −485.47313 | 5.582 5.956 6.563 7.100; 5.460 5.609 6.170 6.586 |
| VASP | supercell | pbesol | 300 eV | 80 | one point |  | −485.47237 | 5.577 5.982 6.568 7.097; 5.467 5.604 6.193 6.592 |
| VASP | supercell | pbesol | 300 eV | 80 | one point |  | −485.47039 | 5.577 5.953 6.560 7.101; 5.463 5.604 6.167 6.583 |
| VASP | supercell | r2scan+rvv10 | 420 eV | 80 | one point |  | −1551.14921 | 5.072 5.226 6.302 6.901 |
| VASP | supercell | r2scan+rvv10 | 420 eV | 80 | one point | -1 | −1511.86472 | 5.184 5.607 6.343 6.880 |
| VASP | supercell | r2scan+rvv10 | 420 eV | 80 | one point | +1 | −1523.50333 | 5.027 5.157 6.053 6.441 |
| VASP | supercell | r2scan+rvv10 | 420 eV | 80 | one point |  | −1517.64938 | 5.143 5.532 6.351 6.877; 5.007 5.182 5.962 6.386 |
